# A search for the first reaction for F1-3: KTl2Zn12Ag6Au3F36

Its self-consistent runs, the preliminary ones and those for corrections included. Energies and band edges depend on the cutoff and k-points, and different programs and functionals share no zero
| Program | Functional | Cutoff (eV) | Cell | Å³/atom | k-points | Energy (eV) | Pressure (GPa) | Largest force (eV/Å) |
| --- | --- | --- | --- | --- | --- | --- | --- | --- |
| VASP | r2scan+rvv10 (spin) | 500 | Ag1Au7 | 17.760 | 8 | −364.59059 |  | 0.0000 |
| VASP | r2scan+rvv10 | 600 | Ag1Au7 | 17.318 | 8 | −364.68703 | −0.033 | 0.0000 |
| VASP | r2scan+rvv10 (spin) | 500 | Ag1Au7 | 17.318 | 16 | −364.86105 |  | 0.0000 |
| VASP | r2scan+rvv10 | 500 | Ag1Au7 | 17.318 | 16 | −364.86104 |  | 0.0000 |
| VASP | r2scan+rvv10 | 600 | Ag1Au7 | 17.318 | 20 | −364.96499 | −0.861 | 0.0000 |
| VASP | r2scan+rvv10 (spin) | 500 | Zn2F4 | 11.515 | 15 | −43.90478 |  | 0.0088 |
| VASP | r2scan+rvv10 | 600 | Zn2F4 | 11.451 | 12 | −43.88317 | −0.113 | 0.0015 |
| VASP | r2scan+rvv10 | 600 | Zn2F4 | 11.451 | 42 | −43.88317 | −0.083 | 0.0017 |
| VASP | r2scan+rvv10 (spin) | 500 | Tl4Ag8F20 | 13.678 | 8 | −469.06213 |  | 0.0756 |
| VASP | r2scan+rvv10 | 600 | Tl4Ag8F20 | 13.408 | 8 | −469.18582 | −0.019 | 0.0044 |
| VASP | r2scan+rvv10 | 600 | Tl4Ag8F20 | 13.408 | 22 | −469.18311 | −0.039 | 0.0040 |
| VASP | r2scan+rvv10 | 600 | Tl4Ag8F20 | 13.408 | 16 | −469.18310 | −0.041 | 0.0040 |
| VASP | r2scan+rvv10 (spin) | 500 | Zn2Ag2F6 | 12.443 | 10 | −91.80121 |  | 0.0285 |
| VASP | r2scan+rvv10 | 600 | Zn2Ag2F6 | 12.251 | 6 | −91.81609 | −0.014 | 0.0110 |
| VASP | r2scan+rvv10 | 600 | Zn2Ag2F6 | 12.251 | 28 | −91.81683 | −0.016 | 0.0111 |
| VASP | r2scan+rvv10 (spin) | 500 | K1Zn1F3 | 13.207 | 10 | −39.43371 |  | 0.0000 |
| VASP | r2scan+rvv10 | 600 | K1Zn1F3 | 13.108 | 8 | −39.42547 | −0.063 | 0.0000 |
| VASP | r2scan+rvv10 | 600 | K1Zn1F3 | 13.108 | 28 | −39.42582 | −0.052 | 0.0000 |
| VASP | r2scan+rvv10 (spin) | 500 | Zn1Tl1F3 | 13.950 | 10 | −81.40944 |  | 0.0000 |
| VASP | r2scan+rvv10 | 600 | Zn1Tl1F3 | 13.804 | 8 | −81.40357 | −0.002 | 0.0000 |
| VASP | r2scan+rvv10 | 600 | Zn1Tl1F3 | 13.804 | 20 | −81.40220 | 0.023 | 0.0000 |
| VASP | r2scan+rvv10 (spin) | 500 | Ag2Au2O4 | 14.526 | 18 | −161.27386 |  | 0.0657 |
| VASP | r2scan+rvv10 | 600 | Ag2Au2O4 | 14.086 | 11 | −161.33300 | 0.040 | 0.0013 |
| VASP | r2scan+rvv10 | 600 | Ag2Au2O4 | 14.103 | 18 | −161.32889 | −0.027 | 0.0040 |
| VASP | r2scan+rvv10 | 600 | Ag2Au2O4 | 14.103 | 66 | −161.33318 | −0.000 | 0.0075 |
| VASP | r2scan+rvv10 | 600 | Ag2Au2O4 | 14.103 | 63 | −161.33326 | 0.003 | 0.0077 |
| VASP | r2scan+rvv10 (spin) | 500 | Ag2Au4O8 | 13.074 | 8 | −284.35904 |  | 0.0847 |
| VASP | r2scan+rvv10 (spin) | 600 | Ag2Au4O8 | 12.746 | 8 | −284.44472 | 0.003 | 0.0055 |
| VASP | r2scan+rvv10 (spin) | 600 | Ag2Au4O8 | 12.746 | 24 | −284.44560 | 0.039 | 0.0047 |
| VASP | r2scan+rvv10 | 500 | Ag2Au4O8 | 12.746 | 14 | −284.17398 |  | 0.0771 |
| VASP | r2scan+rvv10 (spin) | 500 | Ag2Au4O8 | 12.746 | 14 | −284.40638 |  | 0.0140 |
| VASP | r2scan+rvv10 (spin) | 500 | Ag2Au4O8 | 12.746 | 14 | −284.37865 |  | 0.0125 |
| VASP | r2scan+rvv10 (spin) | 500 | Ag4Au8O16 | 12.746 | 20 | −568.76736 |  | 0.0209 |
| VASP | r2scan+rvv10 (spin) | 600 | Ag2Au4O8 | 12.746 | 21 | −284.44556 | 0.043 | 0.0054 |
| VASP | r2scan+rvv10 (spin) | 500 | Au4O6 | 13.332 | 12 | −233.86840 |  | 0.1084 |
| VASP | r2scan+rvv10 | 600 | Au4O6 | 12.980 | 10 | −233.91431 | 0.124 | 0.0069 |
| VASP | r2scan+rvv10 | 600 | Au4O6 | 12.980 | 44 | −233.91464 | 0.138 | 0.0080 |
| VASP | r2scan+rvv10 (spin) | 500 | K4Tl8F28 | 13.745 | 6 | −624.53423 |  | 0.0807 |
| VASP | r2scan+rvv10 | 600 | K4Tl8F28 | 13.541 | 4 | −624.46416 | −0.021 | 0.0142 |
| VASP | r2scan+rvv10 | 600 | K4Tl8F28 | 13.541 | 15 | −624.47017 | −0.018 | 0.0152 |
